# A swap for S5: In2Ni3Si3

Its self-consistent runs, the preliminary ones and those for corrections included. Energies and band edges depend on the program, functional, cutoff and k-points
| Program | Functional | Cutoff (eV) | Cell | Å³/atom | k-points | Energy (eV) | Pressure (GPa) | Largest force (eV/Å) |
| --- | --- | --- | --- | --- | --- | --- | --- | --- |
| Our DFT code | r2scan+rvv10 | 500 | Ni6In4Si6 | 15.045 | 16 | −61341.97113 | −0.067 | 0.1114 |
| Our DFT code | r2scan+rvv10 | 500 | Ni6In4Si6 | 14.980 | 51 | −61341.96016 | 0.003 | 0.0047 |
| Our DFT code | r2scan+rvv10 | 500 | Ni6In4Si6 | 14.980 | 136 | −61341.96855 | 0.027 | 0.0260 |
| Our DFT code | r2scan+rvv10 | 500 | Ni36Si36In24 | 14.980 | 6 | −368051.10071 | 0.468 | 0.0068 |
| Our DFT code | r2scan+rvv10 (spin) | 500 | Ni36Si36In24 | 14.980 | 6 | −368051.10071 | 0.468 | 0.0068 |
| Our DFT code | r2scan+rvv10 | 500 | Si36Ni36In24 | 14.980 | 8 | −368050.86933 | 0.373 | 0.0085 |
| Our DFT code | r2scan+rvv10 (spin) | 500 | Si36Ni36In24 | 14.980 | 8 | −368050.86933 | 0.373 | 0.0085 |
| Our DFT code | r2scan+rvv10 | 500 | Ni36Si36In24 | 14.980 | 6 | −368050.72035 | 0.434 | 0.0221 |
| Our DFT code | r2scan+rvv10 (spin) | 500 | Ni36Si36In24 | 14.980 | 6 | −368050.72035 | 0.434 | 0.0221 |
| Our DFT code | r2scan+rvv10 | 500 | Ni6In4Si6 | 14.980 | 152 | −61341.96394 | 0.049 | 0.0260 |
| Our DFT code | r2scan+rvv10 | 500 | Ni6In4Si6 | 14.980 | 82 | −61341.96229 |  |  |
| Our DFT code | r2scan+rvv10 | 500 | Ni6In4Si6 | 14.980 | 32 | −61341.95460 | 0.082 | 0.0587 |
| Our DFT code | r2scan+rvv10 | 500 | Ni36Si36In24 | 14.980 | 30 | −368051.10158 | 0.448 | 0.0515 |
| Our DFT code | r2scan+rvv10 | 500 | Ni36In24Si36 | 14.980 | 6 | −368051.74073 | 0.201 | 0.0192 |
| Our DFT code | r2scan+rvv10 | 500 | Ni36In24Si36 | 14.980 | 30 | −368051.77972 | 0.167 | 0.0593 |
| Our DFT code | r2scan+rvv10 | 500 | Ni36In24Si36 | 14.980 | 8 | −368049.69011 | 0.829 | 0.0114 |
| Our DFT code | r2scan+rvv10 (spin) | 500 | Ni36In24Si36 | 14.980 | 8 | −368049.69011 | 0.829 | 0.0114 |
| Our DFT code | r2scan+rvv10 | 500 | Ni36In24Si36 | 14.980 | 46 | −368049.69834 | 0.817 | 0.0526 |
| Our DFT code | r2scan+rvv10 | 500 | Ni36In24Si36 | 14.980 | 8 | −368051.74158 | 0.201 | 0.0031 |
